# Excerpts of the DFT runs: CaSm5Po4P3

Calculated with VASP (r²SCAN+rVV10).

The nominal charges in CaSm5Po4P3 are Ca +2, Sm +3, Po -2 and P -3.

VASP, the last line of OSZICAR for every state that had DFT:
polymorph S192, state S192, 26 atoms: 1 F= -.88099748E+03 E0= -.88099748E+03  d E =-.501353E-08
    E0 / atoms = -880.99748 / 26 = -33.88452 eV
polymorph F2, state F2-38, 52 atoms: 1 F= -.17600215E+04 E0= -.17600046E+04  d E =-.338782E-01
    E0 / atoms = -1760.00460 / 52 = -33.84624 eV
polymorph S1, state S1, 26 atoms: 1 F= -.87997629E+03 E0= -.87996308E+03  d E =-.264346E-01
    E0 / atoms = -879.96308 / 26 = -33.84473 eV
polymorph S35, state S35, 26 atoms: 1 F= -.87992875E+03 E0= -.87991975E+03  d E =-.179996E-01
    E0 / atoms = -879.91975 / 26 = -33.84307 eV
polymorph F2, state F2-5, 52 atoms: 1 F= -.17597643E+04 E0= -.17597451E+04  d E =-.385265E-01
    E0 / atoms = -1759.74510 / 52 = -33.84125 eV
polymorph S58, state S58, 26 atoms: 1 F= -.87985499E+03 E0= -.87984684E+03  d E =-.162929E-01
    E0 / atoms = -879.84684 / 26 = -33.84026 eV
polymorph S31, state S31, 52 atoms: 1 F= -.17595958E+04 E0= -.17595741E+04  d E =-.433068E-01
    E0 / atoms = -1759.57410 / 52 = -33.83796 eV
polymorph S68, state S68, 52 atoms: 1 F= -.17595678E+04 E0= -.17595474E+04  d E =-.409334E-01
    E0 / atoms = -1759.54740 / 52 = -33.83745 eV
polymorph F3, state F3-1, 52 atoms: 1 F= -.17594880E+04 E0= -.17594782E+04  d E =-.195362E-01
    E0 / atoms = -1759.47820 / 52 = -33.83612 eV
polymorph F2, state F2-1, 52 atoms: 1 F= -.17594656E+04 E0= -.17594370E+04  d E =-.573038E-01
    E0 / atoms = -1759.43700 / 52 = -33.83533 eV
polymorph F2, state F2-69, 52 atoms: 1 F= -.17594392E+04 E0= -.17594188E+04  d E =-.407929E-01
    E0 / atoms = -1759.41880 / 52 = -33.83498 eV
polymorph S90, state S90, 52 atoms: 1 F= -.17592951E+04 E0= -.17592735E+04  d E =-.431918E-01
    E0 / atoms = -1759.27350 / 52 = -33.83218 eV
polymorph S46, state S46, 26 atoms: 1 F= -.87964087E+03 E0= -.87962974E+03  d E =-.222528E-01
    E0 / atoms = -879.62974 / 26 = -33.83191 eV
polymorph F3, state F3-6, 52 atoms: 1 F= -.17589676E+04 E0= -.17589602E+04  d E =-.148771E-01
    E0 / atoms = -1758.96020 / 52 = -33.82616 eV
polymorph F3, state F3-28, 52 atoms: 1 F= -.17584536E+04 E0= -.17584434E+04  d E =-.203075E-01
    E0 / atoms = -1758.44340 / 52 = -33.81622 eV
polymorph S1, state F1-SQS, 52 atoms: 1 F= -.17547955E+04 E0= -.17547696E+04  d E =-.518105E-01
    E0 / atoms = -1754.76960 / 52 = -33.74557 eV
The same for the competing phases that are in no reaction up to 1200 K:
Sm2PoP, 4 atoms: 1 F= -.13336718E+03 E0= -.13336301E+03  d E =-.833522E-02
    E0 / atoms = -133.36301 / 4 = -33.34075 eV
P2 (a lone molecule), 2 atoms: 1 F= -.15544247E+02 E0= -.15544247E+02  d E =-.688588E-11
    E0 / atoms = -15.54425 / 2 = -7.77212 eV

VASP's OSZICAR for state S192:
       N       E                     dE             d eps       ncg     rms          rms(c)
DAV:   1    -0.881044826341E+03   -0.88104E+03   -0.76980E+00  4816   0.127E+01    0.236E+00
DAV:   2    -0.881030329467E+03    0.14497E-01   -0.10432E+00  5944   0.434E+00    0.214E+00
DAV:   3    -0.880992827747E+03    0.37502E-01   -0.25563E-01  6264   0.214E+00    0.159E+00
DAV:   4    -0.880999529552E+03   -0.67018E-02   -0.51806E-02  5840   0.114E+00    0.813E-01
DAV:   5    -0.880997066705E+03    0.24628E-02   -0.19011E-02  5864   0.551E-01    0.260E-01
DAV:   6    -0.880997574654E+03   -0.50795E-03   -0.65731E-03  5736   0.335E-01    0.126E-01
DAV:   7    -0.880997580372E+03   -0.57181E-05   -0.75026E-04  5984   0.975E-02    0.118E-01
DAV:   8    -0.880997562218E+03    0.18154E-04   -0.34531E-05  3920   0.297E-02    0.921E-02
DAV:   9    -0.880997493987E+03    0.68231E-04   -0.36105E-04  5592   0.898E-02    0.289E-02
DAV:  10    -0.880997477778E+03    0.16209E-04   -0.99934E-05  3824   0.401E-02    0.175E-02
DAV:  11    -0.880997476440E+03    0.13373E-05   -0.12374E-05  2976   0.209E-02
   1 F= -.88099748E+03 E0= -.88099748E+03  d E =-.501353E-08

VASP's OUTCAR for state S192, positions and forces, with the atoms in the order P P P P P P Ca Ca Sm Sm Sm Sm Sm Sm Sm Sm Sm Sm Po Po Po Po Po Po Po Po:
 POSITION                                       TOTAL-FORCE (eV/Angst)
 -----------------------------------------------------------------------------------
      5.55838      4.92270      3.54473         0.031073     -0.015127      0.019077
      5.68635      1.20236      5.31921         0.023440     -0.016277     -0.005574
      8.19529      6.34073      7.02117        -0.027284     -0.013258      0.007796
      6.91911      5.64541     11.00300         0.002264      0.045449     -0.010515
      1.90664      3.01751      4.43505         0.014734      0.038446     -0.005326
      4.41172      4.36140      7.77823        -0.005531      0.020465     -0.002811
      6.88091      3.85652      5.98404        -0.001657     -0.001725     -0.000890
      3.18110      5.53884      5.34660         0.008782     -0.009988      0.003871
      5.65572      3.20461     10.04122        -0.016096     -0.043599      0.004524
      4.54189      6.29315      1.36357        -0.034770      0.012992     -0.012136
      9.18102      8.93736      7.33896         0.033581      0.005672      0.015857
      7.92641      4.44731      2.20218         0.001806     -0.026871      0.018212
      3.33469      1.88467      6.70082        -0.032937     -0.032495      0.020837
      4.39698      2.42193      3.06806        -0.021490      0.020667     -0.016925
      8.00180      8.26703      0.31590         0.044756     -0.020001      0.014058
      0.57574      0.59615      3.83811        -0.012567     -0.016519     -0.001753
      1.92203      5.06428      9.17865         0.008846      0.028184     -0.016201
      5.84244      6.77615      8.44466         0.005147     -0.020310      0.006828
      3.26124      7.81183     10.11345         0.010394      0.016954     -0.002873
      3.02130      3.64401      0.37575         0.015921     -0.055096      0.034720
      4.26934      0.30515      9.36263        -0.007308      0.051837     -0.020836
      5.56593      9.21002      1.92210        -0.035006     -0.010394      0.030100
      0.72304      2.18531      8.53499        -0.002189     -0.037322     -0.006763
      9.28523      7.18865      2.98516         0.008535      0.028645     -0.035584
      4.61514      8.39028      5.96949        -0.014657      0.041825     -0.026754
      6.87774      1.62592      1.09203         0.002212      0.007844     -0.010940
 -----------------------------------------------------------------------------------
    total drift:                               -0.001112     -0.000567     -0.000739
